# A shear to the peak of the stress for S1: Eu3Nb4CrO16

Its self-consistent runs, the preliminary ones and those for corrections included. Energies and band edges depend on the program, functional, cutoff and k-points. A gap that is reported also takes in k-points off these meshes. This build of our DFT code has its own zero of energy, so its totals and levels can't be compared with an earlier build's, and its gaps can differ too
| Program | Functional | Cutoff (eV) | Cell | Å³/atom | k-points | Energy (eV) | Band edges on its mesh (eV) | Pressure (GPa) | Largest force (eV/Å) |
| --- | --- | --- | --- | --- | --- | --- | --- | --- | --- |
| Our DFT code | r2scan+rvv10 (spin) | 500 | Eu6Cr2Nb8O32 | 12.026 | 8 | −495.87253 | −4.2468 −4.1677 | 1.223 | 0.3708 |
| Our DFT code | r2scan+rvv10 (spin) | 500 | Eu6Cr2Nb8O32 | 12.062 | 28 | −495.94440 | −4.1193 −4.1081 | 0.000 | 0.0017 |
| Our DFT code | r2scan+rvv10 (spin) | 500 | Eu6Cr2Nb8O32 | 12.062 | 53 | −495.94440 | −4.1178 −4.1094 | 0.001 | 0.0017 |
| Our DFT code | r2scan+rvv10 (spin) | 500 | Eu6Cr2Nb8O32 | 12.062 | 44 | −495.92240 | −4.1338 −4.1217 | 0.089 | 0.0004 |
| Our DFT code | r2scan+rvv10 (spin) | 500 | Eu6Cr2Nb8O32 | 12.183 | 44 | −495.87414 | −4.1789 −4.1777 | −1.681 | 0.0016 |
| Our DFT code | r2scan+rvv10 (spin) | 500 | Eu6Cr2Nb8O32 | 12.183 | 44 | −495.87945 |  | −1.305 | 0.0013 |
| Our DFT code | r2scan+rvv10 (spin) | 500 | Eu6Cr2Nb8O32 | 12.183 | 44 | −495.87405 | −4.1860 −4.1813 | −1.680 | 0.0017 |
| Our DFT code | r2scan+rvv10 (spin) | 500 | Eu6Cr2Nb8O32 | 12.066 | 44 | −495.92295 | −4.1360 −4.1234 | 0.003 | 0.0014 |
| Our DFT code | r2scan+rvv10 (spin) | 500 | Eu6Cr2Nb8O32 | 12.076 | 44 | −495.59405 | −4.1886 −4.1574 | 0.111 | 0.0008 |
| Our DFT code | r2scan+rvv10 (spin) | 500 | Eu6Cr2Nb8O32 | 12.081 | 44 | −495.59500 | −4.1917 −4.1600 | −0.001 | 0.0005 |
| Our DFT code | r2scan+rvv10 (spin) | 500 | Eu6Cr2Nb8O32 | 12.101 | 44 | −494.55767 | −4.2619 −4.2052 | 0.355 | 0.0061 |
| Our DFT code | r2scan+rvv10 (spin) | 500 | Eu6Cr2Nb8O32 | 12.120 | 44 | −494.56399 | −4.2705 −4.2148 | 0.002 | 0.0080 |
| Our DFT code | r2scan+rvv10 (spin) | 500 | Eu6Cr2Nb8O32 | 12.157 | 44 | −492.93588 | −4.3372 −4.2622 | 0.519 | 0.0079 |
| Our DFT code | r2scan+rvv10 (spin) | 500 | Eu6Cr2Nb8O32 | 12.190 | 44 | −492.94916 | −4.3508 −4.2786 | 0.014 | 0.0071 |
| Our DFT code | r2scan+rvv10 (spin) | 500 | Eu6Cr2Nb8O32 | 12.257 | 44 | −490.91551 | −4.4314 −4.3183 | 0.692 | 0.0059 |
| Our DFT code | r2scan+rvv10 (spin) | 500 | Eu6Cr2Nb8O32 | 12.305 | 21 | −490.93941 | −4.4507 −4.3396 | 0.037 | 0.0022 |
| Our DFT code | r2scan+rvv10 (spin) | 500 | Eu6Cr2Nb8O32 | 12.418 | 21 | −488.79624 | −4.5238 −4.3459 | 0.990 | 0.0104 |
| Our DFT code | r2scan+rvv10 (spin) | 500 | Eu6Cr2Nb8O32 | 12.496 | 21 | −489.24899 | −4.3720 −4.2639 | 1.405 | 0.0042 |
| Our DFT code | r2scan+rvv10 (spin) | 500 | Eu6Cr2Nb8O32 | 13.369 | 21 | −488.45341 | −4.6770 −4.6097 | −7.213 | 0.0097 |
| Our DFT code | r2scan+rvv10 (spin) | 500 | Eu6Cr2Nb8O32 | 13.369 | 44 | −488.45341 | −4.6741 −4.6101 | −7.213 | 0.0097 |
| Our DFT code | r2scan+rvv10 (spin) | 500 | Eu6Cr2Nb8O32 | 12.599 | 44 | −489.29255 | −4.4130 −4.3138 | 0.159 | 0.0076 |
| Our DFT code | r2scan+rvv10 (spin) | 500 | Eu6Cr2Nb8O32 | 12.574 | 44 | −489.28959 | −4.4016 −4.3015 | 0.471 | 0.0046 |
| Our DFT code | r2scan+rvv10 (spin) | 500 | Eu6Cr2Nb8O32 | 12.534 | 21 | −489.28873 | −4.3828 −4.2792 | 0.997 | 0.0038 |
| Our DFT code | r2scan+rvv10 (spin) | 500 | Eu6Cr2Nb8O32 | 12.473 | 21 | −489.28898 | −4.3507 −4.2425 | 1.847 | 0.0062 |
| Our DFT code | r2scan+rvv10 (spin) | 500 | Eu6Cr2Nb8O32 | 12.464 | 21 | −489.28747 | −4.3423 −4.2343 | 2.030 | 0.0012 |
| Our DFT code | r2scan+rvv10 (spin) | 500 | Eu6Cr2Nb8O32 | 12.535 | 21 | −489.31104 | −4.3697 −4.2686 | 1.229 | 0.0023 |
| Our DFT code | r2scan+rvv10 (spin) | 500 | Eu6Cr2Nb8O32 | 12.626 | 21 | −489.34202 | −4.4033 −4.3098 | 0.189 | 0.0053 |
| Our DFT code | r2scan+rvv10 (spin) | 500 | Eu6Cr2Nb8O32 | 12.626 | 44 | −489.34202 | −4.4007 −4.3107 | 0.189 | 0.0052 |
| Our DFT code | r2scan+rvv10 (spin) | 500 | Eu6Cr2Nb8O32 | 12.642 | 44 | −489.34855 | −4.4076 −4.3184 | 0.009 | 0.0035 |
| Our DFT code | r2scan+rvv10 (spin) | 500 | Eu6Cr2Nb8O32 | 12.247 | 44 | −491.97962 | −4.3987 −4.3141 | −0.073 | 0.0072 |
| Our DFT code | r2scan+rvv10 (spin) | 500 | Eu6Cr2Nb8O32 | 12.361 | 21 | −489.86422 | −4.4940 −4.3522 | 0.381 | 0.0088 |
| Our DFT code | r2scan+rvv10 (spin) | 500 | Eu6Cr2Nb8O32 | 12.391 | 21 | −489.88183 | −4.5051 −4.3645 | 0.022 | 0.0048 |
| Our DFT code | r2scan+rvv10 (spin) | 500 | Eu6Cr2Nb8O32 | 12.348 | 21 | −490.41149 | −4.4785 −4.3549 | −0.008 | 0.0043 |
| Our DFT code | r2scan+rvv10 (spin) | 500 | Eu6Cr2Nb8O32 | 12.434 | 21 | −489.35639 | −4.5302 −4.3701 | 0.114 | 0.0086 |
| Our DFT code | r2scan+rvv10 (spin) | 500 | Eu6Cr2Nb8O32 | 12.444 | 21 | −489.35954 | −4.5323 −4.3739 | 0.001 | 0.0082 |
